# Searches of neighbouring compositions: Li2Pb3XeO9

DFT here is VASP in r²SCAN+rVV10. “The potential” is a learned interatomic potential.

Li2Pb3O7, as DFT relaxed it:
P63; a 8.212, b 8.212, c 5.025, α 90.0, β 90.0, γ 120.0
Li 2a 0.000 0.000 0.453
Li 2b 0.667 0.333 0.905
Pb 6c 0.117 0.400 0.962
O 6c 0.512 0.891 0.210
O 6c 0.943 0.167 0.204
O 2b 0.667 0.333 0.269
Li has 4 or 6 O at 1.83–2.08 Å; Pb has 6 O at 2.11–2.27 Å.

The relaxation of Li2Pb3O7 on the coarser k-mesh, printed by the script:
step   energy/eV  volume/Å³  force/(eV/Å)  pressure/GPa  cycles
   1  -462.43891    285.548        0.3371         4.483       9
   2  -462.56268    292.917        0.0197         0.248      14
   3  -462.56371    293.456        0.0182        -0.027      10

VASP's OSZICAR for Li2Pb3O7, on the final 5×3×3 k-mesh:
       N       E                     dE             d eps       ncg     rms          rms(c)
DAV:   1    -0.462654469102E+03   -0.46265E+03   -0.31508E+00  3024   0.182E+01    0.261E+00
DAV:   2    -0.462593838637E+03    0.60630E-01   -0.41354E-01  4104   0.619E+00    0.151E+00
DAV:   3    -0.462597650729E+03   -0.38121E-02   -0.65526E-02  3856   0.214E+00    0.795E-01
DAV:   4    -0.462599119483E+03   -0.14688E-02   -0.75252E-03  3816   0.947E-01    0.236E-01
DAV:   5    -0.462599484238E+03   -0.36475E-03   -0.10217E-03  4016   0.269E-01    0.477E-02
DAV:   6    -0.462599473516E+03    0.10722E-04   -0.95515E-05  3632   0.112E-01    0.258E-02
DAV:   7    -0.462599449798E+03    0.23718E-04   -0.23019E-05  2384   0.540E-02    0.856E-03
DAV:   8    -0.462599437261E+03    0.12538E-04   -0.10506E-05  1616   0.366E-02    0.230E-03
DAV:   9    -0.462599435324E+03    0.19370E-05   -0.67281E-06  1584   0.257E-02
   1 F= -.46259944E+03 E0= -.46259944E+03  d E =-.113834E-10

Li2Pb2O5, as DFT relaxed it:
P-1; a 5.496, b 5.861, c 7.910, α 108.4, β 92.1, γ 114.7
Li 2i 0.449 0.402 0.828
Li 2i 0.278 0.452 0.524
Pb 2i 0.208 0.889 0.370
Pb 2i 0.169 0.860 0.889
O 2i 0.218 0.263 0.027
O 2i 0.018 0.881 0.630
O 2i 0.845 0.516 0.259
O 2i 0.473 0.726 0.442
O 2i 0.402 0.892 0.138
Li has 4 or 5 O at 1.85–2.27 Å; Pb has 6 O at 2.11–2.34 Å.

The relaxation of Li2Pb2O5 on the coarser k-mesh, printed by the script:
step   energy/eV  volume/Å³  force/(eV/Å)  pressure/GPa  cycles
   1  -321.94892    210.649        0.3829         3.944       7
   2  -322.02698    215.058        0.0318          0.19      12
   3  -322.02764    215.439        0.0131        -0.015      13

VASP's OSZICAR for Li2Pb2O5, on the final 5×5×3 k-mesh:
       N       E                     dE             d eps       ncg     rms          rms(c)
DAV:   1    -0.322012779068E+03   -0.32201E+03   -0.30188E+00  9504   0.184E+01    0.213E+00
DAV:   2    -0.322023879046E+03   -0.11100E-01   -0.29661E-01 12224   0.570E+00    0.144E+00
DAV:   3    -0.322026759658E+03   -0.28806E-02   -0.25905E-02 11440   0.188E+00    0.671E-01
DAV:   4    -0.322028245073E+03   -0.14854E-02   -0.67374E-03 12296   0.811E-01    0.858E-02
DAV:   5    -0.322028298733E+03   -0.53660E-04   -0.90766E-04 12384   0.307E-01    0.617E-02
DAV:   6    -0.322028306793E+03   -0.80605E-05   -0.99632E-05 10056   0.152E-01    0.194E-02
DAV:   7    -0.322028319785E+03   -0.12992E-04   -0.28622E-05  8304   0.364E-02    0.528E-03
DAV:   8    -0.322028323690E+03   -0.39046E-05   -0.21942E-06  5096   0.233E-02
   1 F= -.32202832E+03 E0= -.32202832E+03  d E =-.183791E-36

Li2Pb3O6, as DFT relaxed it:
P-1; a 6.569, b 6.762, c 8.010, α 113.3, β 90.5, γ 102.3
Li 2i 0.264 0.097 0.107
Li 2i 0.740 0.910 0.585
Pb 2i 0.076 0.284 0.830
Pb 2i 0.426 0.707 0.176
Pb 2i 0.205 0.711 0.651
O 2i 0.661 0.662 0.967
O 2i 0.185 0.756 0.361
O 2i 0.838 0.341 0.031
O 2i 0.321 0.296 0.658
O 2i 0.983 0.939 0.760
O 2i 0.516 0.947 0.756
Li has 3 or 4 O at 1.87–2.07 Å; Pb has 3 or 6 O at 2.12–2.47 Å.

The relaxation of Li2Pb3O6 on the coarser k-mesh, printed by the script:
step   energy/eV  volume/Å³  force/(eV/Å)  pressure/GPa  cycles
   1  -449.11397    312.676        0.3621         2.892       9
   2  -449.12563    318.967        0.3565         1.637      14
   3  -449.19821    317.509        0.0283         0.052      11

VASP's OSZICAR for Li2Pb3O6, on the final 4×4×3 k-mesh:
       N       E                     dE             d eps       ncg     rms          rms(c)
DAV:   1    -0.449222407557E+03   -0.44922E+03   -0.31008E+00  7816   0.178E+01    0.234E+00
DAV:   2    -0.449206428213E+03    0.15979E-01   -0.41510E-01 10736   0.596E+00    0.151E+00
DAV:   3    -0.449210488644E+03   -0.40604E-02   -0.54476E-02 10192   0.216E+00    0.651E-01
DAV:   4    -0.449212269828E+03   -0.17812E-02   -0.46128E-03 10064   0.812E-01    0.169E-01
DAV:   5    -0.449212531240E+03   -0.26141E-03   -0.89173E-04 10328   0.372E-01    0.429E-02
DAV:   6    -0.449212585364E+03   -0.54124E-04   -0.22310E-04 10280   0.117E-01    0.201E-02
DAV:   7    -0.449212585087E+03    0.27654E-06   -0.25758E-05  6616   0.586E-02
   1 F= -.44921259E+03 E0= -.44921259E+03  d E =-.281076E-36

LiPbO2, as DFT relaxed it:
P21/m; a 7.498, b 3.338, c 8.651, α 90.0, β 96.8, γ 90.0
Li 2e 0.383 0.750 0.939
Li 2e 0.107 0.250 0.050
Pb 2e 0.646 0.250 0.730
Pb 2e 0.091 0.250 0.665
O 2e 0.115 0.250 0.419
O 2e 0.265 0.750 0.733
O 2e 0.941 0.250 0.857
O 2e 0.364 0.250 0.080
Li has 4 O at 1.89–2.08 Å; Pb has 3 or 6 O at 2.12–2.35 Å.

The relaxation of LiPbO2 on the coarser k-mesh, printed by the script:
step   energy/eV  volume/Å³  force/(eV/Å)  pressure/GPa  cycles
   1  -308.66884    213.113        0.3692         2.554      10
   2   -308.6682    217.399        0.3683         1.518      12
   3  -308.72066    214.708        0.0414         0.139      13
   4  -308.72084    215.288        0.0279        -0.066      11
   5  -308.72239    214.973        0.0082         0.042      11

VASP's OSZICAR for LiPbO2, on the final 7×3×3 k-mesh:
       N       E                     dE             d eps       ncg     rms          rms(c)
DAV:   1    -0.308757192249E+03   -0.30876E+03   -0.21272E+00  4440   0.169E+01    0.232E+00
DAV:   2    -0.308722692717E+03    0.34500E-01   -0.27681E-01  6048   0.574E+00    0.131E+00
DAV:   3    -0.308724123414E+03   -0.14307E-02   -0.37344E-02  5360   0.169E+00    0.640E-01
DAV:   4    -0.308724788920E+03   -0.66551E-03   -0.49152E-03  5848   0.104E+00    0.135E-01
DAV:   5    -0.308724588221E+03    0.20070E-03   -0.99256E-04  6088   0.512E-01    0.356E-02
DAV:   6    -0.308724559779E+03    0.28442E-04   -0.18892E-04  5016   0.130E-01    0.152E-02
DAV:   7    -0.308724546693E+03    0.13086E-04   -0.14951E-05  3432   0.445E-02    0.727E-03
DAV:   8    -0.308724541824E+03    0.48699E-05   -0.47489E-06  2448   0.299E-02    0.230E-03
DAV:   9    -0.308724538873E+03    0.29502E-05   -0.21506E-06  2344   0.183E-02
   1 F= -.30872454E+03 E0= -.30872454E+03  d E =-.105285-114

PbO2, as DFT relaxed it:
P42/mnm; a 4.964, b 4.964, c 3.413, α 90.0, β 90.0, γ 90.0
Pb 2a 0.000 0.000 0.000
O 4f 0.307 0.307 0.000
Pb has 6 O at 2.16–2.18 Å.

The relaxation of PbO2 on the coarser k-mesh, printed by the script:
step   energy/eV  volume/Å³  force/(eV/Å)  pressure/GPa  cycles
   1  -140.24211     85.017        0.0891         -1.02       9
   2  -140.24897     84.122        0.0162         0.037      10

VASP's OSZICAR for PbO2, on the final 7×5×5 k-mesh:
       N       E                     dE             d eps       ncg     rms          rms(c)
DAV:   1    -0.140243327417E+03   -0.14024E+03   -0.12698E+00  3360   0.169E+01    0.930E-01
DAV:   2    -0.140243872631E+03   -0.54521E-03   -0.63475E-02  4072   0.312E+00    0.488E-01
DAV:   3    -0.140244463065E+03   -0.59043E-03   -0.38542E-03  3472   0.813E-01    0.128E-01
DAV:   4    -0.140244632277E+03   -0.16921E-03   -0.42183E-04  3864   0.206E-01    0.272E-02
DAV:   5    -0.140244623292E+03    0.89840E-05   -0.53127E-05  3728   0.153E-01    0.839E-03
DAV:   6    -0.140244625646E+03   -0.23530E-05   -0.41159E-06  2448   0.214E-02    0.327E-03
DAV:   7    -0.140244624386E+03    0.12595E-05   -0.84931E-07  1736   0.114E-02
   1 F= -.14024462E+03 E0= -.14024462E+03  d E =-.158590E-05

Pb3O4, as DFT relaxed it:
P42/mbc; a 8.821, b 8.821, c 6.608, α 90.0, β 90.0, γ 90.0
Pb 8h 0.161 0.856 0.500
Pb 4d 0.000 0.500 0.750
O 8h 0.863 0.406 0.500
O 8g 0.172 0.328 0.750
Pb has 3 or 6 O at 2.15–2.33 Å.

The relaxation of Pb3O4 on the coarser k-mesh, printed by the script:
step   energy/eV  volume/Å³  force/(eV/Å)  pressure/GPa  cycles
   1  -792.21768    529.253        0.0635        -1.133       9
   2  -792.27218    518.736         0.067        -0.239      11
   3  -792.28348    514.179        0.0127         0.021      11

VASP's OSZICAR for Pb3O4, on the final 4×3×3 k-mesh:
       N       E                     dE             d eps       ncg     rms          rms(c)
DAV:   1    -0.792292088523E+03   -0.79229E+03   -0.42488E+00  3948   0.185E+01    0.176E+00
DAV:   2    -0.792298979307E+03   -0.68908E-02   -0.68506E-01  5192   0.450E+00    0.925E-01
DAV:   3    -0.792303780698E+03   -0.48014E-02   -0.57063E-02  5496   0.126E+00    0.494E-01
DAV:   4    -0.792305535855E+03   -0.17552E-02   -0.11548E-02  5432   0.114E+00    0.179E-01
DAV:   5    -0.792305218644E+03    0.31721E-03   -0.20956E-03  5680   0.360E-01    0.428E-02
DAV:   6    -0.792305255538E+03   -0.36893E-04   -0.55644E-04  5392   0.147E-01    0.199E-02
DAV:   7    -0.792305257224E+03   -0.16859E-05   -0.32406E-05  2960   0.551E-02
   1 F= -.79230526E+03 E0= -.79230526E+03  d E =-.376659E-48

PbO, as DFT relaxed it:
P4/nmm (origin choice 1); a 3.985, b 3.985, c 5.025, α 90.0, β 90.0, γ 90.0
Pb 2c 0.500 0.000 0.236
O 2a 0.500 0.500 0.000
Pb has 4 O at 2.32 Å.

The relaxation of PbO on the coarser k-mesh, printed by the script:
step   energy/eV  volume/Å³  force/(eV/Å)  pressure/GPa  cycles
   1  -127.69711     84.921        0.1228        -0.824       8
   2   -127.7068     83.228        0.1306        -0.402      10
   3  -127.71627     79.609        0.0481         0.247      10
   4  -127.71657     79.813        0.0018         0.007      11

VASP's OSZICAR for PbO, on the final 6×6×5 k-mesh:
       N       E                     dE             d eps       ncg     rms          rms(c)
DAV:   1    -0.127782765931E+03   -0.12778E+03   -0.16720E+00  4128   0.115E+01    0.154E+00
DAV:   2    -0.127721828165E+03    0.60938E-01   -0.56727E-01  5248   0.476E+00    0.696E-01
DAV:   3    -0.127719608895E+03    0.22193E-02   -0.31322E-02  4032   0.145E+00    0.335E-01
DAV:   4    -0.127719691558E+03   -0.82663E-04   -0.67646E-03  4784   0.773E-01    0.940E-02
DAV:   5    -0.127719535563E+03    0.15599E-03   -0.10456E-03  4816   0.357E-01    0.335E-02
DAV:   6    -0.127719552171E+03   -0.16608E-04   -0.11076E-04  4112   0.795E-02    0.119E-02
DAV:   7    -0.127719550928E+03    0.12429E-05   -0.59169E-06  4224   0.252E-02    0.138E-03
DAV:   8    -0.127719551573E+03   -0.64413E-06   -0.41376E-07  2656   0.421E-03
   1 F= -.12771955E+03 E0= -.12771955E+03  d E =-.124709E-24

The lowest states of the two searches for Li2Pb3O7, in the potential:
group  atoms  Å³/atom  meV/atom
P63       24    11.90       0.0
P63       24    11.90       0.0
P1        24    12.05       9.4
P1        24    12.05       9.4
P1        24    12.12      17.9
P1        24    12.12      17.9
P1        24    12.23      21.3
P1        24    12.23      21.3
P21       24    12.62      21.4
P1        24    12.09      21.6
P1        24    12.09      21.6
P1        24    12.23      24.6

The lowest of them:
P63; a 8.133, b 8.133, c 4.985, α 90.0, β 90.0, γ 120.0
Li 2a 0.000 0.000 0.458
Li 2b 0.667 0.333 0.905
Pb 6c 0.116 0.400 0.961
O 6c 0.513 0.892 0.208
O 6c 0.944 0.170 0.206
O 2b 0.667 0.333 0.270
Li has 4 or 6 O at 1.82–2.07 Å; Pb has 6 O at 2.08–2.25 Å.

The lowest states of the two searches for Li2Pb3O6, in the potential:
group  atoms  Å³/atom  meV/atom
P-1       22    14.21       0.0
P-1       22    12.69       5.5
C2/m      22    12.63       6.3
P3        22    14.17       9.2
Pm        22    13.65       9.6
P1        44    13.82      13.2
P-1       22    14.04      17.4
Pm        22    13.71      19.9
P1        44    13.31      24.3
P1        22    13.68      24.5
P1        22    12.99      24.8
P1        44    13.31      25.1

The lowest of them:
P-1; a 6.509, b 6.743, c 7.987, α 113.4, β 90.3, γ 102.5
Li 2i 0.267 0.103 0.111
Li 2i 0.739 0.911 0.583
Pb 2i 0.076 0.285 0.831
Pb 2i 0.426 0.707 0.174
Pb 2i 0.203 0.714 0.653
O 2i 0.661 0.660 0.967
O 2i 0.183 0.750 0.358
O 2i 0.838 0.342 0.031
O 2i 0.322 0.293 0.659
O 2i 0.982 0.941 0.758
O 2i 0.514 0.948 0.756
Li has 3 or 4 O at 1.86–2.08 Å; Pb has 3 or 6 O at 2.10–2.47 Å.

The lowest states of the two searches for Li2Pb3O5, in the potential:
group  atoms  Å³/atom  meV/atom
P-1       20    14.78       0.0
P1        20    15.18       2.5
P-1       20    15.60       5.7
P-1       20    14.67       7.0
P-1       20    14.15       8.1
P-1       20    14.15       8.1
P1        20    14.97       9.3
P-1       20    14.21      10.1
P1        20    15.02      10.6
P-1       20    15.04      12.1
P21       20    14.62      13.8
P1        20    14.79      16.2

The lowest of them:
P-1; a 5.281, b 7.106, c 8.614, α 109.1, β 97.3, γ 99.5
Li 2i 0.843 0.643 0.389
Li 2i 0.943 0.008 0.637
Pb 2i 0.602 0.255 0.465
Pb 2i 0.127 0.298 0.172
Pb 2i 0.440 0.767 0.159
O 2i 0.494 0.529 0.658
O 2i 0.140 0.687 0.296
O 2i 0.668 0.938 0.763
O 2i 0.311 0.106 0.587
O 2i 0.963 0.267 0.383
Li has 4 or 5 O at 1.88–2.18 Å; Pb has 3 or 6 O at 2.12–2.32 Å.

The lowest states of the two searches for Li2Pb2O5, in the potential:
group  atoms  Å³/atom  meV/atom
P-1       18    11.70       0.0
C2/c      18    11.39       9.3
Pnnm      18    11.85      10.6
Pnnm      18    11.85      10.6
C2/c      18    12.03      14.1
P2/m      18    11.91      14.5
P2/m      18    11.91      14.5
P1        18    11.82      19.7
C2/c      18    11.02      22.1
Cc        18    11.58      23.6
P21       18    12.07      27.0
P-1       18    11.84      27.5

The lowest of them:
P-1; a 5.450, b 5.831, c 7.853, α 108.5, β 91.9, γ 114.8
Li 2i 0.446 0.405 0.828
Li 2i 0.275 0.451 0.522
Pb 2i 0.209 0.890 0.369
Pb 2i 0.169 0.861 0.888
O 2i 0.217 0.263 0.027
O 2i 0.020 0.886 0.632
O 2i 0.849 0.515 0.260
O 2i 0.472 0.729 0.443
O 2i 0.401 0.894 0.137
Li has 4 or 5 O at 1.84–2.31 Å; Pb has 6 O at 2.09–2.34 Å.

The lowest states of the two searches for LiPbO2, in the potential:
group  atoms  Å³/atom  meV/atom
P21/m     16    13.32       0.0
P-1       16    13.69      12.5
P-1       16    13.69      12.5
P-1       16    13.63      13.6
P-1       16    13.63      13.6
P21/m     16    12.71      14.0
P-1       16    14.09      15.1
P1        16    13.13      18.6
P-1       16    13.27      19.9
P21/m     16    13.40      21.0
P1        16    13.20      21.6
P1        64    13.16      22.1

The lowest of them:
P21/m; a 7.537, b 3.312, c 8.604, α 90.0, β 97.1, γ 90.0
Li 2e 0.384 0.250 0.937
Li 2e 0.108 0.750 0.048
Pb 2e 0.649 0.750 0.730
Pb 2e 0.088 0.750 0.665
O 2e 0.114 0.750 0.421
O 2e 0.257 0.250 0.735
O 2e 0.938 0.750 0.856
O 2e 0.365 0.750 0.082
Li has 4 O at 1.88–2.09 Å; Pb has 3 or 6 O at 2.10–2.32 Å.

The lowest states of the two searches for Li2Pb3XeO6, in the potential:
group  atoms  Å³/atom  meV/atom
P-1       24    17.45       0.0
P-1       48    18.95       3.8
P1        48    18.95       3.8
P-1       48    19.66       4.3
P-1       24    19.67       4.6
P1        24    19.73       4.6
P1        24    20.00       5.0
P-1       24    19.81       5.0
P1        48    19.79       5.0
P1        48    19.38       5.6
P1        24    20.20       8.2
P1        24    20.04       8.6

The lowest of them:
P-1; a 6.299, b 6.335, c 11.857, α 92.3, β 94.4, γ 117.0
Li 2i 0.225 0.188 0.933
Li 2i 0.594 0.570 0.795
Pb 2i 0.937 0.938 0.319
Pb 2i 0.119 0.587 0.874
Pb 2i 0.367 0.919 0.126
Xe 2i 0.666 0.323 0.478
O 2i 0.020 0.735 0.016
O 2i 0.520 0.228 0.020
O 2i 0.760 0.895 0.776
O 2i 0.231 0.601 0.209
O 2i 0.259 0.925 0.804
O 2i 0.740 0.618 0.202
Li has 3 or 4 O at 1.87–2.31 Å; Pb has 3 or 6 O at 2.07–2.32 Å.
